# A search for surface states for S3035: Rb3Er2Cl3O12

Its self-consistent runs, the preliminary ones and those for corrections included. Energies and band edges depend on the cutoff and k-points, and different programs and functionals share no zero. A gap that is reported also takes in k-points off these meshes
| Program | Functional | Cutoff (eV) | Cell | Å³/atom | k-points | Energy (eV) | Band edges on its mesh (eV) | Pressure (GPa) | Largest force (eV/Å) |
| --- | --- | --- | --- | --- | --- | --- | --- | --- | --- |
| Our DFT code | pbesol (4f in the core) | 500 | Rb3Er2Cl3O12 | 16.436 | 16 | −36167.35100 | 5.6304 8.8994 | 1.043 | 0.4077 |
| Our DFT code | pbesol (4f in the core) | 500 | Rb3Er2Cl3O12 | 16.436 | 62 | −36167.35099 | 5.6307 8.8644 | 1.043 | 0.4077 |
| Our DFT code | pbesol (4f in the core) | 500 | Rb3Er2Cl3O12 | 16.436 | 16 | −36167.35100 | 5.6304 8.8994 |  |  |
| Our DFT code | pbesol (4f in the core) | 500 | Rb12O48Cl12Er8 | 25.928 | 5 | −144667.32611 |  | 0.473 | 0.9675 |
| Our DFT code | pbesol (4f in the core) | 500 | Rb6Er4Cl6O24 | 16.436 | 10 | −72334.70193 | 5.6308 8.8994 | 1.043 | 0.4076 |
| Our DFT code | pbesol (4f in the core) | 500 | Rb12O48Cl12Er8 | 25.928 | 34 | −144667.32545 |  | 0.473 | 0.9624 |
| Our DFT code | pbesol (4f in the core) | 500 | Rb6Er4Cl6O24 | 16.436 | 162 | −72334.70198 | 5.6307 8.8644 | 1.043 | 0.4078 |
| Our DFT code | pbesol (4f in the core) | 500 | Rb6O24Cl6Er4 | 24.718 | 14 | −72332.74849 |  | 0.515 | 2.9801 |
| Our DFT code | pbesol (4f in the core) | 500 | Rb3Er2Cl3O12 | 16.436 | 28 | −36167.35098 | 5.6308 8.8644 | 1.043 | 0.4077 |
| Our DFT code | pbesol (4f in the core) | 500 | Rb6O24Cl6Er4 | 24.718 | 64 | −72332.75528 |  | 0.527 | 2.8280 |
| Our DFT code | pbesol (4f in the core) | 500 | Rb3Er2Cl3O12 | 16.436 | 316 | −36167.35099 | 5.6307 8.8685 | 1.043 | 0.4077 |
| Our DFT code | pbesol (4f in the core) | 500 | Rb15O60Cl15Er10 | 31.667 | 6 | −180831.15281 | 1.5917 3.0712 | 0.072 | 2.9708 |
| Our DFT code | pbesol (4f in the core) | 500 | Rb3Er2Cl3O12 | 16.436 | 30 | −36167.35100 | 5.6307 8.8644 | 1.043 | 0.4077 |
| Our DFT code | pbesol (4f in the core) | 500 | Rb15O60Cl15Er10 | 30.819 | 6 | −180830.71304 |  | 0.138 | 3.0513 |
| Our DFT code | pbesol (4f in the core) | 500 | Rb3Er2Cl3O12 | 16.436 | 30 | −36167.35101 | 5.6307 8.8644 | 1.043 | 0.4077 |
| Our DFT code | pbesol (4f in the core) | 500 | Rb15O60Cl15Er10 | 30.819 | 19 | −180830.72369 |  | 0.139 | 3.0177 |
| Our DFT code | pbesol (4f in the core) | 500 | Rb3Er2Cl3O12 | 16.436 | 307 | −36167.35099 | 5.6307 8.8685 | 1.043 | 0.4077 |
| Our DFT code | pbesol (4f in the core) | 500 | O60Rb15Er10Cl15 | 29.565 | 6 | −180830.09095 |  | 0.093 | 2.9700 |
| Our DFT code | pbesol (4f in the core) | 500 | Rb3Er2Cl3O12 | 16.436 | 30 | −36167.35099 | 5.6307 8.8644 | 1.043 | 0.4077 |
| Our DFT code | pbesol (4f in the core) | 500 | O60Rb15Er10Cl15 | 29.565 | 19 | −180830.10382 |  | 0.094 | 2.9701 |
| Our DFT code | pbesol (4f in the core) | 500 | O36Rb9Cl9Er6 | 31.222 | 8 | −108496.81726 |  | 0.109 | 3.3963 |
| Our DFT code | pbesol (4f in the core) | 500 | O36Rb9Cl9Er6 | 31.222 | 30 | −108496.81859 |  | 0.110 | 3.3967 |
| Our DFT code | pbesol (4f in the core) | 500 | Rb3Er2Cl3O12 | 16.436 | 310 | −36167.35099 | 5.6307 8.8671 | 1.043 | 0.4077 |
| Our DFT code | pbesol (4f in the core) | 500 | Rb15O60Cl15Er10 | 31.400 | 4 | −180829.40494 |  | 0.294 | 3.0370 |
| Our DFT code | pbesol (4f in the core) | 500 | Rb3Er2Cl3O12 | 16.436 | 22 | −36167.35097 | 5.6304 8.8712 | 1.043 | 0.4077 |
| Our DFT code | pbesol (4f in the core) | 500 | Rb15O60Cl15Er10 | 31.400 | 22 | −180829.41998 |  | 0.295 | 3.0159 |
| Our DFT code | pbesol (4f in the core) | 500 | Rb3Er2Cl3O12 | 16.436 | 380 | −36167.35099 | 5.6306 8.8643 | 1.043 | 0.4077 |
| Our DFT code | pbesol (4f in the core) | 500 | Rb9O36Cl9Er6 | 41.377 | 3 | −108496.76878 |  | 0.433 | 1.8674 |
| Our DFT code | pbesol (4f in the core) | 500 | Rb9O36Cl9Er6 | 41.377 | 12 | −108496.77684 |  | 0.434 | 1.8620 |
| Our DFT code | pbesol (4f in the core) | 500 | Rb9O36Cl9Er6 | 41.377 | 22 | −108496.77726 |  | 0.434 | 1.8620 |
| Our DFT code | pbesol (4f in the core) | 500 | O48Rb12Er8Cl12 | 29.277 | 8 | −144663.22322 |  | 0.142 | 4.0923 |
| Our DFT code | pbesol (4f in the core) | 500 | Rb3Er2Cl3O12 | 16.436 | 32 | −36167.35097 | 5.6308 8.8776 | 1.043 | 0.4077 |
| Our DFT code | pbesol (4f in the core) | 500 | O48Rb12Er8Cl12 | 29.277 | 30 | −144663.22253 |  | 0.143 | 4.0922 |
| Our DFT code | pbesol (4f in the core) | 500 | Rb3Er2Cl3O12 | 16.436 | 366 | −36167.35099 | 5.6307 8.8663 | 1.043 | 0.4077 |
| Our DFT code | pbesol (4f in the core) | 500 | O36Rb9Er6Cl9 | 33.557 | 6 | −108498.28997 | 1.5369 2.4640 | 0.285 | 0.6617 |
| Our DFT code | pbesol (4f in the core) | 500 | O36Rb9Er6Cl9 | 33.557 | 10 | −108498.28966 | 1.5369 2.4641 | 0.285 | 0.6613 |
| Our DFT code | pbesol (4f in the core) | 500 | Rb3Er2Cl3O12 | 16.436 | 58 | −36167.35100 | 5.6308 8.8713 | 1.043 | 0.4077 |
| Our DFT code | pbesol (4f in the core) | 500 | O48Rb12Er8Cl12 | 29.277 | 8 | −144665.86741 | 2.3064 3.2961 | 0.332 | 0.7582 |
| Our DFT code | pbesol (4f in the core) | 500 | O48Rb12Er8Cl12 | 29.277 | 10 | −144665.86750 | 2.3064 3.2963 | 0.332 | 0.7582 |
| Our DFT code | pbesol (4f in the core) | 500 | Rb3Er2Cl3O12 | 16.436 | 14 | −36167.35100 | 5.6305 8.8646 | 1.043 | 0.4077 |
